# Phonons of Si in DFT: Zn4Cu5Si2

Calculated with VASP (r²SCAN+rVV10) and phonopy.

## The displacements

| Run | Atom | Displacement (Å) | Energy above the undisplaced cell (meV) | Restoring force over displacement (eV/Å²) | Electronic steps |
| --- | --- | --- | --- | --- | --- |
| 1 | Si 1 | 0.0107 0.0053 0.0160 | 2.75 | 13.672 | 7 |
| 2 | Si 1 | −0.0107 −0.0053 −0.0160 | 2.81 | 14.133 | 7 |

## The run that the report quotes

```
DAV:   1    -0.347994838247E+03   -0.34799E+03   -0.66196E+00  1980   0.811E+00    0.110E+01
DAV:   2    -0.348005862919E+03   -0.11025E-01   -0.63114E-02  2336   0.760E-01    0.726E+00
DAV:   3    -0.348003700377E+03    0.21625E-02   -0.60693E-03  2108   0.223E-01    0.123E+00
DAV:   4    -0.348004440684E+03   -0.74031E-03   -0.28075E-04  2368   0.517E-02    0.627E-02
DAV:   5    -0.348004437307E+03    0.33771E-05   -0.24703E-05  2220   0.147E-02    0.952E-03
DAV:   6    -0.348004440555E+03   -0.32477E-05   -0.18848E-06  1496   0.380E-03    0.556E-03
DAV:   7    -0.348004440163E+03    0.39176E-06   -0.45175E-07  1220   0.186E-03
   1 F= -.34800444E+03 E0= -.34800444E+03  d E =-.345798E-17
```

```
  FREE ENERGIE OF THE ION-ELECTRON SYSTEM (eV)
  ---------------------------------------------------
  free  energy   TOTEN  =      -348.00444016 eV

  energy  without entropy=     -348.00444016  energy(sigma->0) =     -348.00444016
 POSITION                                       TOTAL-FORCE (eV/Angst)
 -----------------------------------------------------------------------------------
     -4.08518      4.06914      9.49110         0.151546      0.080094      0.224817
      1.35816      4.07449      4.07449         0.007642     -0.004855     -0.005858
      1.35816      6.79081      6.79081         0.001607     -0.001334     -0.001325
     -4.07449      6.79081      1.35816         0.002802      0.000587      0.002602
     -4.07449      9.50713      4.07449         0.001264      0.000885     -0.000743
      1.35816      4.07449      9.50713        -0.000246     -0.000278     -0.000818
     -1.35816      4.07449     12.22346        -0.006210      0.005676     -0.005845
     -1.35816      6.79081     14.93978        -0.005127     -0.000587     -0.004757
     -1.35816      4.07449      1.35816        -0.002725      0.003046      0.007579
     -1.35816      6.79081      4.07449        -0.000592     -0.000237     -0.000370
     -1.35816      9.50713      6.79081        -0.002257     -0.001402      0.004377
     -1.35816      1.35816      4.07449         0.000063      0.001286     -0.000239
     -4.07449     12.22346     12.22346         0.001941     -0.001399     -0.003324
     -6.79081      9.50713      6.79081         0.001033     -0.000654      0.006296
     -4.07449      9.50713      9.50713         0.000048     -0.000512     -0.000554
     -1.35816      6.79081      9.50713        -0.006017     -0.005096      0.008155
     -6.79081      6.79081      4.07449        -0.000601     -0.000025     -0.000447
     -4.07449      4.07449      4.07449         0.000395      0.000107      0.000076
     -4.07449      6.79081      6.79081         0.006811      0.003198     -0.000942
     -1.35816      4.07449      6.79081         0.001300      0.002499     -0.001454
      0.00000      0.00000      0.00000        -0.087448     -0.082541     -0.092669
     -0.00000      2.71632      2.71632         0.012127     -0.029969     -0.041731
      0.00000      5.43265      5.43265        -0.002245     -0.002566     -0.001444
     -0.00000      8.14897      8.14897        -0.000816     -0.001561     -0.002913
     -5.43265      8.14897      2.71632        -0.000288     -0.000305     -0.000845
      0.00000      2.71632      8.14897        -0.000410     -0.000619     -0.000146
     -8.14897     10.86530      8.14897        -0.059501      0.040677     -0.065946
      2.71632      2.71632      5.43265        -0.000677      0.000727     -0.000065
      2.71632      5.43265      8.14897         0.000558      0.000388      0.001475
     -2.71632      5.43265      2.71632        -0.002156      0.001115     -0.002730
     -2.71632      8.14897      5.43265        -0.001566      0.001717     -0.002558
     -2.71632     10.86530      8.14897         0.000103      0.001224      0.000877
     -5.43265     10.86530     10.86530        -0.001450     -0.002763     -0.000850
     -8.14897      8.14897      5.43265         0.000460     -0.000173      0.000939
     -5.43265      8.14897      8.14897        -0.000047     -0.001161     -0.002504
     -2.71632      5.43265      8.14897        -0.011471     -0.006121     -0.017593
     -2.71632      8.14897     10.86530         0.000278      0.000572      0.000541
     -0.00000      5.43265     10.86530         0.001069     -0.000038      0.000664
     -5.43265      5.43265      5.43265         0.001035      0.000074     -0.000094
     -2.71632      2.71632      5.43265        -0.000232      0.000325      0.000365
 -----------------------------------------------------------------------------------
    total drift:                               -0.000013     -0.000021     -0.000027
```

## Frequencies at the wave vectors that the supercell holds, in THz

(−0.100, 0.050, 0.350): 3.96 4.77 9.20 13.25 14.65 14.79

(−0.000, 0.500, 0.500): 4.56 4.56 12.49 12.49 13.96 13.96

(−0.200, 0.100, −0.300): 4.67 4.93 8.44 13.74 14.34 14.55

(−0.200, −0.400, 0.200): 5.72 6.32 9.82 11.98 14.16 14.28

(0.500, −0.250, 0.250): 6.39 6.39 10.77 10.77 14.14 14.14
